# Phonons of AlN in DFT: Dy5Al2N3F12

Calculated with VASP (r²SCAN+rVV10) and phonopy.

## The displacements

| Run | Atom | Displacement (Å) | Energy above the undisplaced cell (meV) | Restoring force over displacement (eV/Å²) | Electronic steps |
| --- | --- | --- | --- | --- | --- |
| 1 | N 1 | −0.0053 −0.0092 0.0170 | 4.44 | 21.402 | 13 |
| 2 | Al 49 | −0.0053 −0.0092 0.0170 | 4.35 | 21.576 | 13 |
| 3 | N 1 | 0.0053 0.0092 −0.0170 | 4.34 | 21.767 | 13 |
| 4 | Al 49 | 0.0053 0.0092 −0.0170 | 4.39 | 21.351 | 13 |

## The run that the report quotes

```
DAV:   7    -0.912903401425E+03    0.61239E-03   -0.11014E-04   864   0.279E-02    0.121E-02
DAV:   8    -0.912903497214E+03   -0.95789E-04   -0.11989E-05   608   0.140E-02    0.544E-02
DAV:   9    -0.912903384172E+03    0.11304E-03   -0.90337E-06   496   0.856E-03    0.150E-02
DAV:  10    -0.912903423294E+03   -0.39122E-04   -0.13339E-06   424   0.648E-03    0.116E-02
DAV:  11    -0.912903405803E+03    0.17490E-04   -0.39212E-06   432   0.639E-03    0.361E-03
DAV:  12    -0.912903417072E+03   -0.11269E-04   -0.11087E-06   400   0.746E-03    0.143E-03
DAV:  13    -0.912903418476E+03   -0.14038E-05   -0.40721E-07   400   0.149E-03
   1 F= -.91290342E+03 E0= -.91290342E+03  d E =-.110286E-15
```

```
  FREE ENERGIE OF THE ION-ELECTRON SYSTEM (eV)
  ---------------------------------------------------
  free  energy   TOTEN  =      -912.90341848 eV

  energy  without entropy=     -912.90341848  energy(sigma->0) =     -912.90341848
 POSITION                                       TOTAL-FORCE (eV/Angst)
 -----------------------------------------------------------------------------------
      1.55632     -9.84113      4.35921        -0.118261     -0.198941      0.365783
      4.65306      0.89548      4.37618         0.010566     -0.003659      0.005879
      7.75511      0.89548      4.37618         0.002027      0.004441     -0.001502
      1.55102     -4.47741      4.37618        -0.000877      0.004506     -0.001527
      4.65306     -4.47741      4.37618         0.002900      0.003966     -0.001510
      7.75511     -4.47741      4.37618         0.009375     -0.005389      0.004438
      0.00000     -7.16386      4.37618        -0.011354      0.009397      0.005808
      3.10204     -7.16386      4.37618         0.012888      0.018619      0.006539
      6.20409     -7.16386      4.37618         0.004302      0.001437     -0.001467
      0.00000     -1.79097      4.37618         0.007101      0.016460      0.003463
      3.10204     -1.79097      4.37618        -0.005873      0.003571      0.004215
      6.20409     -1.79097      4.37618        -0.001053     -0.001973     -0.001356
      1.55102     -9.85031      9.34397        -0.000776     -0.000809     -0.009270
      4.65306     -9.85031      9.34397        -0.003974     -0.000882     -0.008731
     -1.55102     -4.47741      9.34397        -0.000302     -0.001143     -0.009281
      1.55102     -4.47741      9.34397         0.002719     -0.001253     -0.008919
      4.65306     -4.47741      9.34397         0.000456      0.000720     -0.004521
     -1.55102     -9.85031      9.34397         0.002331      0.001808     -0.007365
      0.00000     -7.16386      9.34397         0.000278     -0.004628     -0.008095
      3.10204     -7.16386      9.34397        -0.000254     -0.002570     -0.005932
      6.20409     -7.16386      9.34397         0.000311      0.002353     -0.007271
      0.00000    -12.53675      9.34397         0.003264      0.004762     -0.012720
      3.10204     -1.79097      9.34397        -0.002947      0.001943     -0.008494
      6.20409     -1.79097      9.34397        -0.001390     -0.001366     -0.005623
     -0.00000     -8.95482      1.89228        -0.017494      0.003586     -0.024019
      3.10204     -8.95482      1.89228         0.018875      0.008105     -0.037464
      6.20408      1.79097      1.89228         0.004144      0.000654     -0.003309
     -0.00000     -3.58193      1.89228        -0.000444      0.000584     -0.001247
      3.10204     -3.58193      1.89228         0.000969     -0.000118     -0.002756
      6.20408     -3.58193      1.89228        -0.002216     -0.000865     -0.002127
      7.75510     -0.89548      1.89228        -0.001576      0.002184     -0.003461
      1.55102     -6.26838      1.89228        -0.000568      0.005627     -0.005099
      4.65306     -6.26838      1.89228         0.002706      0.004059     -0.004916
      7.75510     -6.26838      1.89228        -0.001252     -0.001697     -0.001148
      1.55102     -0.89548      1.89228        -0.002277     -0.013355     -0.010986
      4.65306     -0.89548      1.89228         0.001870     -0.003660     -0.002896
     -0.00000     -8.95482      6.86007         0.018096     -0.016531     -0.023604
      3.10204     -8.95482      6.86007        -0.016665     -0.012348     -0.015075
      6.20408     -8.95482      6.86007        -0.000847      0.000993     -0.002743
     -0.00000     -3.58193      6.86007         0.002158      0.004432     -0.004878
      3.10204     -3.58193      6.86007        -0.001665      0.003878     -0.003435
      6.20408     -3.58193      6.86007         0.002870     -0.000103     -0.003339
     -1.55102     -6.26838      6.86007         0.000145     -0.002421     -0.002267
      1.55102     -6.26838      6.86007        -0.000928     -0.001946     -0.001191
      4.65306     -6.26838      6.86007         0.000902     -0.000360     -0.001325
     -1.55102    -11.64127      6.86007         0.005096      0.002321     -0.005131
      1.55102    -11.64127      6.86007        -0.002447      0.027084     -0.032684
      4.65306     -0.89548      6.86007        -0.004128     -0.000123     -0.002904
      1.55102     -9.85031      2.47937         0.013395      0.023354     -0.142118
      4.65306      0.89548      2.47937        -0.013006      0.006598      0.000980
      7.75511      0.89548      2.47937        -0.001356     -0.001051      0.001767
      1.55102     -4.47741      2.47937         0.000155     -0.002789      0.001999
      4.65306     -4.47741      2.47937        -0.000106     -0.001540      0.002477
      7.75511     -4.47741      2.47937         0.008766      0.005492     -0.005190
      0.00000     -7.16386      2.47937         0.003717     -0.010226      0.003342
      3.10204     -7.16386      2.47937        -0.003160     -0.014728      0.005881
      6.20409     -7.16386      2.47937        -0.002593     -0.001304      0.001976
      0.00000     -1.79097      2.47937         0.004750      0.003277     -0.007184
      3.10204     -1.79097      2.47937        -0.003664      0.005499     -0.002659
      6.20409     -1.79097      2.47937         0.000536      0.000922      0.001642
      1.55102     -9.85031      7.44716         0.003546      0.006071      0.027890
      4.65306     -9.85031      7.44716         0.006078     -0.002881      0.004855
     -1.55102     -4.47741      7.44716        -0.001190     -0.000420      0.006488
      1.55102     -4.47741      7.44716         0.000113     -0.002627      0.005889
      4.65306     -4.47741      7.44716        -0.000040     -0.001421      0.004364
     -1.55102     -9.85031      7.44716        -0.008593     -0.004597      0.006485
      0.00000     -7.16386      7.44716         0.001490      0.011298      0.003941
      3.10204     -7.16386      7.44716        -0.000631      0.007295      0.002501
      6.20409     -7.16386      7.44716        -0.001488     -0.000778      0.005373
      0.00000    -12.53675      7.44716        -0.011894     -0.006411      0.009231
      3.10204     -1.79097      7.44716         0.012692     -0.005727      0.006277
      6.20409     -1.79097      7.44716        -0.000012      0.001034      0.004632
     -0.00000     -8.95482      4.96327         0.042586      0.006132     -0.050196
      3.10204     -8.95482      4.96327         0.029740      0.032253     -0.030935
      6.20408      1.79097      4.96327        -0.003082     -0.002686      0.000502
     -0.00000     -3.58193      4.96327         0.000222     -0.007572      0.003348
      3.10204     -3.58193      4.96327         0.000284     -0.004095      0.001953
      6.20408     -3.58193      4.96327        -0.002879      0.001815      0.002200
      7.75510     -0.89548      4.96327         0.003519     -0.000667     -0.000063
      1.55102     -6.26838      4.96327         0.003155     -0.006030     -0.002654
      4.65306     -6.26838      4.96327        -0.007134     -0.002707     -0.000867
      7.75510     -6.26838      4.96327        -0.009164     -0.001730      0.002164
      1.55102     -0.89548      4.96327         0.013496      0.104485     -0.067287
      4.65306     -0.89548      4.96327         0.004448      0.004793     -0.000377
     -0.00000     -8.95482      9.93106        -0.001111      0.001250      0.007720
      3.10204     -8.95482      9.93106         0.002927      0.000590      0.006619
      6.20408     -8.95482      9.93106         0.000484      0.000246      0.013460
     -0.00000     -3.58193      9.93106         0.001365     -0.000927      0.018288
      3.10204     -3.58193      9.93106        -0.002205     -0.002282      0.005750
      6.20408     -3.58193      9.93106        -0.000894      0.001093      0.004311
     -1.55102     -6.26838      9.93106        -0.000893      0.002093      0.009232
      1.55102     -6.26838      9.93106        -0.000373      0.002565      0.004971
      4.65306     -6.26838      9.93106         0.001464     -0.000807      0.005002
     -1.55102    -11.64127      9.93106        -0.000925     -0.002624      0.006837
      1.55102    -11.64127      9.93106        -0.001496     -0.002275      0.010383
      4.65306     -0.89548      9.93106         0.002181      0.001395      0.004257
 -----------------------------------------------------------------------------------
    total drift:                                0.001030      0.001767     -0.108367
```

## Frequencies at the wave vectors that the supercell holds, in THz

(0.000, 0.000, 0.500): 5.45 5.45 5.45 5.45 10.69 10.69 20.34 20.34 20.34 20.34 25.34 25.34

(0.167, 0.167, −0.167): 6.20 7.19 10.21 11.14 11.98 14.94 19.18 20.52 20.70 20.77 22.48 25.74

(−0.167, 0.333, −0.333): 6.64 8.02 9.77 10.37 12.46 14.41 19.58 20.38 20.75 20.76 23.37 25.27

(0.500, 0.000, 0.000): 6.98 9.44 10.62 12.48 15.43 15.97 19.47 20.07 20.56 20.65 22.37 23.01

(0.500, 0.500, 0.500): 8.39 8.39 9.23 9.23 17.48 17.48 20.35 20.35 20.53 20.53 22.33 22.33

(−0.333, −0.333, 0.333): 8.46 8.46 12.24 13.56 16.28 16.28 19.37 19.37 21.44 21.44 21.87 22.30

(0.333, 0.333, 0.167): 10.01 10.01 11.60 13.94 15.13 15.13 19.61 19.61 21.43 21.43 21.60 22.47
